# A comparison of methods: CuBPbBr7 (part 2 of 2)

The nominal charges in CuBPbBr7 are Cu +2, B +3, Pb +2 and Br -1.

VASP's OUTCAR for polymorph S50, relaxed in r2SCAN+rVV10
  FREE ENERGIE OF THE ION-ELECTRON SYSTEM (eV)
  ---------------------------------------------------
  free  energy   TOTEN  =      -684.83149684 eV
  energy  without entropy=     -684.83149684  energy(sigma->0) =     -684.83149684
  in kB      -0.90310    -0.56176    -0.91330     0.10306    -0.01867     0.04118
  external pressure =       -0.79 kB  Pullay stress =        0.00 kB
 VOLUME and BASIS-vectors are now :
 -----------------------------------------------------------------------------
  energy-cutoff  :      600.00
  volume of cell :     1217.69
      direct lattice vectors                 reciprocal lattice vectors
     4.185144047 -0.023753487 -0.000584526     0.238774790 -0.028983574 -0.007953677
     1.483673899 12.251039103 -0.102465783     0.000461954  0.081524672 -0.005393723
     0.979935499  1.563769433 23.719880584     0.000007880  0.000351458  0.042135232
  length of vectors
     4.185211496 12.340978347 23.791561180     0.240658905  0.081704209  0.042136699

VASP's OUTCAR for polymorph S1, relaxed in r2SCAN+D3(BJ)
  FREE ENERGIE OF THE ION-ELECTRON SYSTEM (eV)
  ---------------------------------------------------
  free  energy   TOTEN  =      -349.47271273 eV
  energy  without entropy=     -349.47271273  energy(sigma->0) =     -349.47271273
 Edisp (eV)   -2.13029
  in kB      -1.44656    -1.39393    -1.34221     0.00541    -0.04580    -0.00666
  external pressure =       -1.39 kB  Pullay stress =        0.00 kB
 VOLUME and BASIS-vectors are now :
 -----------------------------------------------------------------------------
  energy-cutoff  :      600.00
  volume of cell :      604.77
      direct lattice vectors                 reciprocal lattice vectors
     6.969816347 -0.000523097 -0.002243104     0.143486179  0.056739568  0.019008623
    -3.383865044  8.559439222 -0.006366252     0.000014364  0.116848690  0.017382154
    -0.746814462 -1.508187079 10.139158099     0.000031753  0.000085920  0.098642638
  length of vectors
     6.969816728  9.204052529 10.277883394     0.155463790  0.118134483  0.098642680

VASP's OUTCAR for polymorph S1, relaxed in r2SCAN+D4
  FREE ENERGIE OF THE ION-ELECTRON SYSTEM (eV)
  ---------------------------------------------------
  free  energy   TOTEN  =      -349.15547381 eV
  energy  without entropy=     -349.15547381  energy(sigma->0) =     -349.15547381
  Edisp (eV):   -1.80317
  in kB      -0.42009    -0.37978    -0.42228     0.00685    -0.00908     0.01061
  external pressure =       -0.41 kB  Pullay stress =        0.00 kB
 VOLUME and BASIS-vectors are now :
 -----------------------------------------------------------------------------
  energy-cutoff  :      600.00
  volume of cell :      607.62
      direct lattice vectors                 reciprocal lattice vectors
     6.968423167 -0.001365837  0.000067108     0.143515420  0.056701839  0.018903364
    -3.384218054  8.568886123 -0.009740476     0.000022712  0.116729970  0.017345560
    -0.743163729 -1.512332667 10.178479508    -0.000000924  0.000111333  0.098262976
  length of vectors
     6.968423301  9.212971079 10.317019314     0.155464181  0.118011672  0.098263039

VASP's OUTCAR for polymorph S1, relaxed in r2SCAN+rVV10
  FREE ENERGIE OF THE ION-ELECTRON SYSTEM (eV)
  ---------------------------------------------------
  free  energy   TOTEN  =      -342.49339849 eV
  energy  without entropy=     -342.49339849  energy(sigma->0) =     -342.49339849
  in kB      -0.58839    -0.56012    -0.65982     0.02027    -0.00402    -0.01664
  external pressure =       -0.60 kB  Pullay stress =        0.00 kB
 VOLUME and BASIS-vectors are now :
 -----------------------------------------------------------------------------
  energy-cutoff  :      600.00
  volume of cell :      593.38
      direct lattice vectors                 reciprocal lattice vectors
     6.965070287  0.002220885  0.010592681     0.143525959  0.057119184  0.019329547
    -3.383627076  8.505677499 -0.010296852    -0.000063982  0.117564168  0.017421643
    -0.757954365 -1.484454001 10.014561038    -0.000151877  0.000060462  0.099852069
  length of vectors
     6.965078696  9.153993005 10.152316548     0.155678944  0.118848018  0.099852202

VASP's OUTCAR for polymorph S2, relaxed in r2SCAN+D3(BJ)
  FREE ENERGIE OF THE ION-ELECTRON SYSTEM (eV)
  ---------------------------------------------------
  free  energy   TOTEN  =     -1048.38775384 eV
  energy  without entropy=    -1048.38775384  energy(sigma->0) =    -1048.38775384
 Edisp (eV)   -6.38707
  in kB      -1.50913    -0.95467    -0.79953    -0.00955     0.00454    -0.01412
  external pressure =       -1.09 kB  Pullay stress =        0.00 kB
 VOLUME and BASIS-vectors are now :
 -----------------------------------------------------------------------------
  energy-cutoff  :      600.00
  volume of cell :     1815.83
      direct lattice vectors                 reciprocal lattice vectors
     6.980713826  0.000330653  0.001802171     0.143246027  0.058028267  0.011814366
    -3.456662801  8.535675323 -0.013308787    -0.000009947  0.117177870  0.017028785
    -0.719488311 -4.429574804 30.480213144    -0.000008474  0.000047733  0.032814906
  length of vectors
     6.980714067  9.209041647 30.808800523     0.155004140  0.118408753  0.032814942

VASP's OUTCAR for polymorph S2, relaxed in r2SCAN+D4
  FREE ENERGIE OF THE ION-ELECTRON SYSTEM (eV)
  ---------------------------------------------------
  free  energy   TOTEN  =     -1047.44148560 eV
  energy  without entropy=    -1047.44148560  energy(sigma->0) =    -1047.44148560
  Edisp (eV):   -5.39130
  in kB      -0.79150    -0.46546    -0.42730    -0.01228     0.03072    -0.01541
  external pressure =       -0.56 kB  Pullay stress =        0.00 kB
 VOLUME and BASIS-vectors are now :
 -----------------------------------------------------------------------------
  energy-cutoff  :      600.00
  volume of cell :     1829.74
      direct lattice vectors                 reciprocal lattice vectors
     6.976828353 -0.000311394  0.001767068     0.143331214  0.057895526  0.011744625
    -3.455520919  8.557387377 -0.012808676     0.000000930  0.116883806  0.016925245
    -0.718833781 -4.438782810 30.653766552    -0.000008262  0.000045502  0.032628814
  length of vectors
     6.976828584  9.228741388 30.981815935     0.155027949  0.118102870  0.032628846

VASP's OUTCAR for polymorph S2, relaxed in r2SCAN+rVV10
  FREE ENERGIE OF THE ION-ELECTRON SYSTEM (eV)
  ---------------------------------------------------
  free  energy   TOTEN  =     -1027.44443612 eV
  energy  without entropy=    -1027.44443612  energy(sigma->0) =    -1027.44443612
  in kB      -1.41443    -1.02256    -1.18987     0.00230     0.01996    -0.01503
  external pressure =       -1.21 kB  Pullay stress =        0.00 kB
 VOLUME and BASIS-vectors are now :
 -----------------------------------------------------------------------------
  energy-cutoff  :      600.00
  volume of cell :     1792.17
      direct lattice vectors                 reciprocal lattice vectors
     6.975754689  0.002581300  0.006381616     0.143321162  0.058328401  0.011936073
    -3.457747376  8.498577502 -0.011734346    -0.000058982  0.117666058  0.016878872
    -0.752626148 -4.336692607 30.229338223    -0.000030279  0.000033362  0.033084479
  length of vectors
     6.975758086  9.175073524 30.548097130     0.155195449  0.118870522  0.033084509

VASP's OUTCAR for polymorph S3, relaxed in r2SCAN+D3(BJ)
  FREE ENERGIE OF THE ION-ELECTRON SYSTEM (eV)
  ---------------------------------------------------
  free  energy   TOTEN  =      -349.46007515 eV
  energy  without entropy=     -349.46007515  energy(sigma->0) =     -349.46007515
 Edisp (eV)   -2.22926
  in kB      -0.86517    -0.79406    -0.89242    -0.01712    -0.02087    -0.04860
  external pressure =       -0.85 kB  Pullay stress =        0.00 kB
 VOLUME and BASIS-vectors are now :
 -----------------------------------------------------------------------------
  energy-cutoff  :      600.00
  volume of cell :      577.87
      direct lattice vectors                 reciprocal lattice vectors
     6.440368000 -0.002655240 -0.002752329     0.155313422  0.053092681  0.048910736
    -3.121327632  9.134753053 -0.004180194     0.000056735  0.109503829  0.027116221
    -2.263092432 -2.432119452  9.826398271     0.000043527  0.000061454  0.101791922
  length of vectors
     6.440369136  9.653311193 10.372795928     0.171269822  0.112811264  0.101791950

VASP's OUTCAR for polymorph S3, relaxed in r2SCAN+D4
  FREE ENERGIE OF THE ION-ELECTRON SYSTEM (eV)
  ---------------------------------------------------
  free  energy   TOTEN  =      -349.12254339 eV
  energy  without entropy=     -349.12254339  energy(sigma->0) =     -349.12254339
  Edisp (eV):   -1.87335
  in kB      -0.81148    -0.76156    -0.86458    -0.02975    -0.02480    -0.03438
  external pressure =       -0.81 kB  Pullay stress =        0.00 kB
 VOLUME and BASIS-vectors are now :
 -----------------------------------------------------------------------------
  energy-cutoff  :      600.00
  volume of cell :      582.95
      direct lattice vectors                 reciprocal lattice vectors
     6.462648713 -0.003304281  0.001509613     0.154751022  0.052961659  0.048693395
    -3.133032997  9.161091860 -0.007117221     0.000049509  0.109195249  0.027060146
    -2.264144338 -2.439750873  9.849218782    -0.000023683  0.000070789  0.101542986
  length of vectors
     6.462649734  9.682022024 10.396434222     0.170657150  0.112498251  0.101543013

VASP's OUTCAR for polymorph S3, relaxed in r2SCAN+rVV10
  FREE ENERGIE OF THE ION-ELECTRON SYSTEM (eV)
  ---------------------------------------------------
  free  energy   TOTEN  =      -342.50622653 eV
  energy  without entropy=     -342.50622653  energy(sigma->0) =     -342.50622653
  in kB      -0.69187    -0.75030    -0.73952     0.05440     0.03981     0.12064
  external pressure =       -0.73 kB  Pullay stress =        0.00 kB
 VOLUME and BASIS-vectors are now :
 -----------------------------------------------------------------------------
  energy-cutoff  :      600.00
  volume of cell :      572.96
      direct lattice vectors                 reciprocal lattice vectors
     6.416205545  0.011352869  0.002323229     0.155743035  0.053466665  0.048931133
    -3.121963461  9.089596051  0.004775557    -0.000204339  0.109931449  0.027136811
    -2.250668954 -2.427261669  9.815909966    -0.000036762 -0.000066137  0.101850642
  length of vectors
     6.416216010  9.610797835 10.359015320     0.171781352  0.113231496  0.101850670

VASP's OUTCAR for BBr3, relaxed in r2SCAN+D3(BJ)
  FREE ENERGIE OF THE ION-ELECTRON SYSTEM (eV)
  ---------------------------------------------------
  free  energy   TOTEN  =       -99.62099347 eV
  energy  without entropy=      -99.62099347  energy(sigma->0) =      -99.62099347
 Edisp (eV)   -0.67635
  in kB      -0.03397    -0.03397    -0.13619    -0.00000     0.00000     0.00000
  external pressure =       -0.07 kB  Pullay stress =        0.00 kB
 VOLUME and BASIS-vectors are now :
 -----------------------------------------------------------------------------
  energy-cutoff  :      600.00
  volume of cell :      244.85
      direct lattice vectors                 reciprocal lattice vectors
     6.439330555 -0.000000000  0.000000000     0.155295646  0.089659983  0.000000000
    -3.219665278  5.576623844  0.000000000     0.000000000  0.179319966  0.000000000
     0.000000000  0.000000000  6.818417736     0.000000000  0.000000000  0.146661592
  length of vectors
     6.439330555  6.439330555  6.818417736     0.179319966  0.179319966  0.146661592

VASP's OUTCAR for BBr3, relaxed in r2SCAN+D4
  FREE ENERGIE OF THE ION-ELECTRON SYSTEM (eV)
  ---------------------------------------------------
  free  energy   TOTEN  =       -99.54570246 eV
  energy  without entropy=      -99.54570246  energy(sigma->0) =      -99.54570246
  Edisp (eV):   -0.59482
  in kB       0.07854     0.07854    -0.04274    -0.00000    -0.00000     0.00000
  external pressure =        0.04 kB  Pullay stress =        0.00 kB
 VOLUME and BASIS-vectors are now :
 -----------------------------------------------------------------------------
  energy-cutoff  :      600.00
  volume of cell :      247.20
      direct lattice vectors                 reciprocal lattice vectors
     6.456452757 -0.000000000  0.000000000     0.154883810  0.089422209 -0.000000000
    -3.228226379  5.591452106  0.000000000     0.000000000  0.178844418 -0.000000000
     0.000000000  0.000000000  6.847337312    -0.000000000 -0.000000000  0.146042170
  length of vectors
     6.456452757  6.456452757  6.847337312     0.178844418  0.178844418  0.146042170

VASP's OUTCAR for BBr3, relaxed in r2SCAN+rVV10
  FREE ENERGIE OF THE ION-ELECTRON SYSTEM (eV)
  ---------------------------------------------------
  free  energy   TOTEN  =       -97.52438110 eV
  energy  without entropy=      -97.52438110  energy(sigma->0) =      -97.52438110
  in kB      -0.14624    -0.14624    -0.21143    -0.00000     0.00000    -0.00000
  external pressure =       -0.17 kB  Pullay stress =        0.00 kB
 VOLUME and BASIS-vectors are now :
 -----------------------------------------------------------------------------
  energy-cutoff  :      600.00
  volume of cell :      239.04
      direct lattice vectors                 reciprocal lattice vectors
     6.397650334  0.000000000  0.000000000     0.156307386  0.090244111 -0.000000000
    -3.198825167  5.540527714  0.000000000     0.000000000  0.180488223  0.000000000
     0.000000000  0.000000000  6.743579397     0.000000000 -0.000000000  0.148289201
  length of vectors
     6.397650334  6.397650334  6.743579397     0.180488223  0.180488223  0.148289201

VASP's OUTCAR for CuBr2, relaxed in r2SCAN+D3(BJ)
  FREE ENERGIE OF THE ION-ELECTRON SYSTEM (eV)
  ---------------------------------------------------
  free  energy   TOTEN  =       -39.07245511 eV
  energy  without entropy=      -39.07245511  energy(sigma->0) =      -39.07245511
 Edisp (eV)   -0.39258
  in kB      -2.62881    -2.92313    -2.48346     0.00000    -0.00000    -0.01696
  external pressure =       -2.68 kB  Pullay stress =        0.00 kB
 VOLUME and BASIS-vectors are now :
 -----------------------------------------------------------------------------
  energy-cutoff  :      600.00
  volume of cell :       75.77
      direct lattice vectors                 reciprocal lattice vectors
     0.000000000 -3.501004680 -0.000000000    -0.141088506 -0.285632295 -0.074597297
    -3.546263525  1.750502340  0.004517911    -0.281968264 -0.000000000  0.014659818
    -0.317279075  1.750502340 -6.102574568    -0.000208749  0.000000000 -0.163854412
  length of vectors
     3.501004680  3.954777344  6.356598211     0.327194944  0.282349096  0.163854545

VASP's OUTCAR for CuBr2, relaxed in r2SCAN+D4
  FREE ENERGIE OF THE ION-ELECTRON SYSTEM (eV)
  ---------------------------------------------------
  free  energy   TOTEN  =       -39.00501337 eV
  energy  without entropy=      -39.00501337  energy(sigma->0) =      -39.00501337
  Edisp (eV):   -0.32159
  in kB      -2.14827    -2.33178    -2.07415     0.00000    -0.00000     0.01511
  external pressure =       -2.18 kB  Pullay stress =        0.00 kB
 VOLUME and BASIS-vectors are now :
 -----------------------------------------------------------------------------
  energy-cutoff  :      600.00
  volume of cell :       76.52
      direct lattice vectors                 reciprocal lattice vectors
     0.000000000 -3.502250978 -0.000000000    -0.140509478 -0.285530650 -0.074378907
    -3.562763872  1.751125489  0.008094906    -0.280648456 -0.000000000  0.014307841
    -0.312606962  1.751125489 -6.131788910    -0.000370499  0.000000000 -0.163065656
  length of vectors
     3.502250978  3.969860503  6.384590734     0.326807111  0.281012936  0.163066077

VASP's OUTCAR for CuBr2, relaxed in r2SCAN+rVV10
  FREE ENERGIE OF THE ION-ELECTRON SYSTEM (eV)
  ---------------------------------------------------
  free  energy   TOTEN  =       -37.93077094 eV
  energy  without entropy=      -37.93077094  energy(sigma->0) =      -37.93077094
  in kB      -3.39660    -3.32177    -3.33966     0.00000     0.00000     0.01454
  external pressure =       -3.35 kB  Pullay stress =        0.00 kB
 VOLUME and BASIS-vectors are now :
 -----------------------------------------------------------------------------
  energy-cutoff  :      600.00
  volume of cell :       75.84
      direct lattice vectors                 reciprocal lattice vectors
    -0.000000000 -3.503601179  0.000000000    -0.140494943 -0.285420614 -0.075774543
    -3.538031676  1.751800589 -0.038593975    -0.282772850  0.000000000  0.011900874
    -0.257605863  1.751800589 -6.120890501     0.001782964 -0.000000000 -0.163449959
  length of vectors
     3.503601179  3.948159437  6.371849544     0.327025285  0.283023172  0.163459683

VASP's OUTCAR for PbBr2, relaxed in r2SCAN+D3(BJ)
  FREE ENERGIE OF THE ION-ELECTRON SYSTEM (eV)
  ---------------------------------------------------
  free  energy   TOTEN  =      -344.68718346 eV
  energy  without entropy=     -344.68718346  energy(sigma->0) =     -344.68718346
 Edisp (eV)   -1.65530
  in kB      -0.46658    -0.48082    -0.30817     0.00000     0.00000     0.00000
  external pressure =       -0.42 kB  Pullay stress =        0.00 kB
 VOLUME and BASIS-vectors are now :
 -----------------------------------------------------------------------------
  energy-cutoff  :      600.00
  volume of cell :      365.87
      direct lattice vectors                 reciprocal lattice vectors
     0.000000000 -4.732552000  0.000000000    -0.000000000 -0.211302485 -0.000000000
    -8.036316742  0.000000000  0.000000000    -0.124435115 -0.000000000 -0.000000000
     0.000000000  0.000000000 -9.620015433    -0.000000000 -0.000000000 -0.103949937
  length of vectors
     4.732552000  8.036316742  9.620015433     0.211302485  0.124435115  0.103949937

VASP's OUTCAR for PbBr2, relaxed in r2SCAN+D4
  FREE ENERGIE OF THE ION-ELECTRON SYSTEM (eV)
  ---------------------------------------------------
  free  energy   TOTEN  =      -344.36537620 eV
  energy  without entropy=     -344.36537620  energy(sigma->0) =     -344.36537620
  Edisp (eV):   -1.32191
  in kB      -0.46067    -0.50114    -0.26917     0.00000     0.00000     0.00000
  external pressure =       -0.41 kB  Pullay stress =        0.00 kB
 VOLUME and BASIS-vectors are now :
 -----------------------------------------------------------------------------
  energy-cutoff  :      600.00
  volume of cell :      368.79
      direct lattice vectors                 reciprocal lattice vectors
     0.000000000 -4.737736847  0.000000000    -0.000000000 -0.211071242 -0.000000000
    -8.062106816  0.000000000  0.000000000    -0.124037057 -0.000000000 -0.000000000
     0.000000000  0.000000000 -9.655163375    -0.000000000 -0.000000000 -0.103571526
  length of vectors
     4.737736847  8.062106816  9.655163375     0.211071242  0.124037057  0.103571526

VASP's OUTCAR for PbBr2, relaxed in r2SCAN+rVV10
  FREE ENERGIE OF THE ION-ELECTRON SYSTEM (eV)
  ---------------------------------------------------
  free  energy   TOTEN  =      -339.50848905 eV
  energy  without entropy=     -339.50848905  energy(sigma->0) =     -339.50848905
  in kB      -0.51740    -0.53992    -0.30309     0.00000     0.00000     0.00000
  external pressure =       -0.45 kB  Pullay stress =        0.00 kB
 VOLUME and BASIS-vectors are now :
 -----------------------------------------------------------------------------
  energy-cutoff  :      600.00
  volume of cell :      363.60
      direct lattice vectors                 reciprocal lattice vectors
     0.000000000 -4.735752243  0.000000000    -0.000000000 -0.211159695 -0.000000000
    -8.011415654  0.000000000  0.000000000    -0.124821885 -0.000000000 -0.000000000
     0.000000000  0.000000000 -9.583476645    -0.000000000 -0.000000000 -0.104346266
  length of vectors
     4.735752243  8.011415654  9.583476645     0.211159695  0.124821885  0.104346266

VASP's OUTCAR for BBr3 gas, relaxed in r2SCAN+D3(BJ)
  FREE ENERGIE OF THE ION-ELECTRON SYSTEM (eV)
  ---------------------------------------------------
  free  energy   TOTEN  =       -49.31882812 eV
  energy  without entropy=      -49.31882812  energy(sigma->0) =      -49.31882812
 Edisp (eV)   -0.03975
  in kB      -0.01339    -0.01231    -0.01275    -0.00008     0.00041    -0.00003
  external pressure =       -0.01 kB  Pullay stress =        0.00 kB
 VOLUME and BASIS-vectors are now :
 -----------------------------------------------------------------------------
  energy-cutoff  :      600.00
  volume of cell :     2418.82
      direct lattice vectors                 reciprocal lattice vectors
    11.997220000 -0.000000000 -0.000000000     0.083352643 -0.000000000 -0.000000000
     0.000000000 14.145960000  0.000000000     0.000000000  0.070691561 -0.000000000
     0.000000000  0.000000000 14.252460000     0.000000000 -0.000000000  0.070163326
  length of vectors
    11.997220000 14.145960000 14.252460000     0.083352643  0.070691561  0.070163326

VASP's OUTCAR for BBr3 gas, relaxed in r2SCAN+D4
  FREE ENERGIE OF THE ION-ELECTRON SYSTEM (eV)
  ---------------------------------------------------
  free  energy   TOTEN  =       -49.31413610 eV
  energy  without entropy=      -49.31413610  energy(sigma->0) =      -49.31413610
  Edisp (eV):   -0.03506
  in kB      -0.01307    -0.01244    -0.01288    -0.00009     0.00041    -0.00005
  external pressure =       -0.01 kB  Pullay stress =        0.00 kB
 VOLUME and BASIS-vectors are now :
 -----------------------------------------------------------------------------
  energy-cutoff  :      600.00
  volume of cell :     2418.82
      direct lattice vectors                 reciprocal lattice vectors
    11.997220000 -0.000000000 -0.000000000     0.083352643 -0.000000000 -0.000000000
     0.000000000 14.145960000  0.000000000     0.000000000  0.070691561 -0.000000000
     0.000000000  0.000000000 14.252460000     0.000000000 -0.000000000  0.070163326
  length of vectors
    11.997220000 14.145960000 14.252460000     0.083352643  0.070691561  0.070163326

VASP's OUTCAR for BBr3 gas, relaxed in r2SCAN+rVV10
  FREE ENERGIE OF THE ION-ELECTRON SYSTEM (eV)
  ---------------------------------------------------
  free  energy   TOTEN  =       -48.24011052 eV
  energy  without entropy=      -48.24011052  energy(sigma->0) =      -48.24011052
  in kB      -0.01319    -0.00960    -0.00976    -0.00024     0.00027    -0.00037
  external pressure =       -0.01 kB  Pullay stress =        0.00 kB
 VOLUME and BASIS-vectors are now :
 -----------------------------------------------------------------------------
  energy-cutoff  :      600.00
  volume of cell :     2418.82
      direct lattice vectors                 reciprocal lattice vectors
    11.997220000 -0.000000000 -0.000000000     0.083352643 -0.000000000 -0.000000000
     0.000000000 14.145960000  0.000000000     0.000000000  0.070691561 -0.000000000
     0.000000000  0.000000000 14.252460000     0.000000000 -0.000000000  0.070163326
  length of vectors
    11.997220000 14.145960000 14.252460000     0.083352643  0.070691561  0.070163326

VASP's OUTCAR for CuBr, relaxed in r2SCAN+D3(BJ)
  FREE ENERGIE OF THE ION-ELECTRON SYSTEM (eV)
  ---------------------------------------------------
  free  energy   TOTEN  =       -25.08415563 eV
  energy  without entropy=      -25.08415563  energy(sigma->0) =      -25.08415563
 Edisp (eV)   -0.29968
  in kB      -4.65400    -4.65400    -4.65400    -0.00000    -0.00000     0.00000
  external pressure =       -4.65 kB  Pullay stress =        0.00 kB
 VOLUME and BASIS-vectors are now :
 -----------------------------------------------------------------------------
  energy-cutoff  :      600.00
  volume of cell :       44.15
      direct lattice vectors                 reciprocal lattice vectors
     0.000000000  2.805209546  2.805209546    -0.178239804  0.178239804  0.178239804
     2.805209546  0.000000000  2.805209546     0.178239804 -0.178239804  0.178239804
     2.805209546  2.805209546  0.000000000     0.178239804  0.178239804 -0.178239804
  length of vectors
     3.967165386  3.967165386  3.967165386     0.308720397  0.308720397  0.308720397

VASP's OUTCAR for CuBr, relaxed in r2SCAN+D4
  FREE ENERGIE OF THE ION-ELECTRON SYSTEM (eV)
  ---------------------------------------------------
  free  energy   TOTEN  =       -25.02554887 eV
  energy  without entropy=      -25.02554887  energy(sigma->0) =      -25.02554887
  Edisp (eV):   -0.23965
  in kB      -4.68686    -4.68686    -4.68686    -0.00000     0.00000    -0.00000
  external pressure =       -4.69 kB  Pullay stress =        0.00 kB
 VOLUME and BASIS-vectors are now :
 -----------------------------------------------------------------------------
  energy-cutoff  :      600.00
  volume of cell :       44.40
      direct lattice vectors                 reciprocal lattice vectors
     0.000000000  2.810403474  2.810403474    -0.177910398  0.177910398  0.177910398
     2.810403474  0.000000000  2.810403474     0.177910398 -0.177910398  0.177910398
     2.810403474  2.810403474  0.000000000     0.177910398  0.177910398 -0.177910398
  length of vectors
     3.974510708  3.974510708  3.974510708     0.308149848  0.308149848  0.308149848

VASP's OUTCAR for CuBr, relaxed in r2SCAN+rVV10
  FREE ENERGIE OF THE ION-ELECTRON SYSTEM (eV)
  ---------------------------------------------------
  free  energy   TOTEN  =       -24.22404377 eV
  energy  without entropy=      -24.22404377  energy(sigma->0) =      -24.22404377
  in kB      -6.86360    -6.86360    -6.86360    -0.00000    -0.00000    -0.00000
  external pressure =       -6.86 kB  Pullay stress =        0.00 kB
 VOLUME and BASIS-vectors are now :
 -----------------------------------------------------------------------------
  energy-cutoff  :      600.00
  volume of cell :       44.47
      direct lattice vectors                 reciprocal lattice vectors
    -0.000000000  2.811888267  2.811888267    -0.177816454  0.177816454  0.177816454
     2.811888267  0.000000000  2.811888267     0.177816454 -0.177816454  0.177816454
     2.811888267  2.811888267  0.000000000     0.177816454  0.177816454 -0.177816454
  length of vectors
     3.976610523  3.976610523  3.976610523     0.307987132  0.307987132  0.307987132

VASP's OUTCAR for Br2 gas, relaxed in r2SCAN+D3(BJ)
  FREE ENERGIE OF THE ION-ELECTRON SYSTEM (eV)
  ---------------------------------------------------
  free  energy   TOTEN  =       -26.17128034 eV
  energy  without entropy=      -26.17128034  energy(sigma->0) =      -26.17128034
 Edisp (eV)   -0.00913
  in kB       0.00141     0.00018    -0.00228     0.00012    -0.00093     0.00048
  external pressure =       -0.00 kB  Pullay stress =        0.00 kB
 VOLUME and BASIS-vectors are now :
 -----------------------------------------------------------------------------
  energy-cutoff  :      600.00
  volume of cell :     1939.17
      direct lattice vectors                 reciprocal lattice vectors
    12.129760000  0.000000000  0.000000000     0.082441862 -0.000000000 -0.000000000
     0.000000000 12.331460000 -0.000000000    -0.000000000  0.081093399  0.000000000
     0.000000000 -0.000000000 12.964280000    -0.000000000  0.000000000  0.077135020
  length of vectors
    12.129760000 12.331460000 12.964280000     0.082441862  0.081093399  0.077135020

VASP's OUTCAR for Br2 gas, relaxed in r2SCAN+D4
  FREE ENERGIE OF THE ION-ELECTRON SYSTEM (eV)
  ---------------------------------------------------
  free  energy   TOTEN  =       -26.17000990 eV
  energy  without entropy=      -26.17000990  energy(sigma->0) =      -26.17000990
  Edisp (eV):   -0.00786
  in kB       0.00147     0.00021    -0.00237     0.00011    -0.00091     0.00046
  external pressure =       -0.00 kB  Pullay stress =        0.00 kB
 VOLUME and BASIS-vectors are now :
 -----------------------------------------------------------------------------
  energy-cutoff  :      600.00
  volume of cell :     1939.17
      direct lattice vectors                 reciprocal lattice vectors
    12.129760000  0.000000000  0.000000000     0.082441862 -0.000000000 -0.000000000
     0.000000000 12.331460000 -0.000000000    -0.000000000  0.081093399  0.000000000
     0.000000000 -0.000000000 12.964280000    -0.000000000  0.000000000  0.077135020
  length of vectors
    12.129760000 12.331460000 12.964280000     0.082441862  0.081093399  0.077135020

VASP's OUTCAR for Br2 gas, relaxed in r2SCAN+rVV10
  FREE ENERGIE OF THE ION-ELECTRON SYSTEM (eV)
  ---------------------------------------------------
  free  energy   TOTEN  =       -25.52657119 eV
  energy  without entropy=      -25.52657119  energy(sigma->0) =      -25.52657119
  in kB       0.00207     0.00216     0.00386    -0.00071     0.00210    -0.00109
  external pressure =        0.00 kB  Pullay stress =        0.00 kB
 VOLUME and BASIS-vectors are now :
 -----------------------------------------------------------------------------
  energy-cutoff  :      600.00
  volume of cell :     1939.17
      direct lattice vectors                 reciprocal lattice vectors
    12.129760000  0.000000000  0.000000000     0.082441862 -0.000000000 -0.000000000
     0.000000000 12.331460000 -0.000000000    -0.000000000  0.081093399  0.000000000
     0.000000000 -0.000000000 12.964280000    -0.000000000  0.000000000  0.077135020
  length of vectors
    12.129760000 12.331460000 12.964280000     0.082441862  0.081093399  0.077135020
